# Adsorption by DFT for F1-1: LuTiFeIrPt

Its self-consistent runs, the preliminary ones and those for corrections included. Energies and band edges depend on the cutoff and k-points, and different programs and functionals share no zero. A gap that is reported also takes in k-points off these meshes
| Program | Functional | Cutoff (eV) | Cell | Å³/atom | k-points | Energy (eV) | Band edges on its mesh (eV) | Pressure (GPa) | Largest force (eV/Å) |
| --- | --- | --- | --- | --- | --- | --- | --- | --- | --- |
| Our DFT code | r2scan+rvv10 (spin) | 500 | Lu2Ti2Fe2Ir2Pt2 | 16.299 | 16 | −92426.44940 |  | 0.573 | 0.3549 |
| Our DFT code | r2scan+rvv10 (spin) | 500 | Lu2Ti2Fe2Ir2Pt2 | 16.238 | 67 | −92426.57474 |  | −0.003 | 0.0024 |
| Our DFT code | r2scan+rvv10 (spin) | 500 | Lu2Ti2Fe2Ir2Pt2 | 16.238 | 128 | −92426.57751 |  | −0.002 | 0.0074 |
| Our DFT code | r2scan+rvv10 (spin) | 500 | Lu2Pt2Ir2Ti2Fe2 | 34.119 | 35 | −92424.12885 |  | −0.730 | 0.0139 |
| Our DFT code | r2scan+rvv10 (spin) | 500 | Lu4Pt4Ir4Ti4Fe4N1 | 32.495 | 10 | −185232.36274 |  | 0.111 | 1.0629 |
| Our DFT code | r2scan+rvv10 (spin) | 500 | Lu4Pt4Ir4Ti4Fe4N1 | 32.495 | 7 | −185231.93497 |  | −0.214 | 0.7489 |
| Our DFT code | r2scan+rvv10 (spin) | 500 | Lu4Pt4Ir4Ti4Fe4N1 | 32.495 | 13 | −185232.63828 |  | −0.544 | 0.1519 |
| Our DFT code | r2scan+rvv10 (spin) | 500 | Lu4Pt4Ir4Ti4Fe4N1 | 32.495 | 34 | −185232.62849 |  | −0.557 | 0.1561 |
| Our DFT code | r2scan+rvv10 (spin) | 500 | Lu4Pt4Ir4Ti4Fe4 | 34.119 | 21 | −184848.25408 |  | −0.709 | 0.0264 |
| Our DFT code | r2scan+rvv10 (spin) | 500 | Lu4Pt4Ir4Ti4Fe4O1H1 | 31.018 | 10 | −185433.72156 |  | −0.295 | 1.1945 |
| Our DFT code | r2scan+rvv10 (spin) | 500 | Lu4Pt4Ir4Ti4Fe4O1H1 | 31.018 | 7 | −185433.09610 |  | −0.327 | 1.2592 |
| Our DFT code | r2scan+rvv10 (spin) | 500 | Lu4Pt4Ir4Ti4Fe4O1H1 | 31.018 | 13 | −185434.01472 |  | −0.889 | 0.1010 |
| Our DFT code | r2scan+rvv10 (spin) | 500 | Lu4Pt4Ir4Ti4Fe4O1H1 | 31.018 | 34 | −185434.00317 |  | −0.926 | 0.1033 |
| Our DFT code | r2scan+rvv10 | 500 | N2 | 975.000 | 1 | −769.01641 | −10.5962 −1.4809 | 0.000 | 0.0023 |
| Our DFT code | r2scan+rvv10 | 500 | O1H2 | 650.000 | 1 | −599.93116 | −7.5160 −0.2824 | 0.000 | 0.0190 |
| Our DFT code | r2scan+rvv10 | 500 | H2 | 975.000 | 1 | −31.80144 | −10.7585 0.1427 | 0.000 | 0.0074 |
